# A swap for F1-1: Rb2Sr2AsN

Its self-consistent runs, the preliminary ones and those for corrections included. Energies and band edges depend on the cutoff and k-points, and different programs and functionals share no zero
| Program | Functional | Cutoff (eV) | Cell | Å³/atom | k-points | Energy (eV) | Pressure (GPa) | Largest force (eV/Å) |
| --- | --- | --- | --- | --- | --- | --- | --- | --- |
| Our DFT code | r2scan+rvv10 | 500 | Rb16Sr16As8N8 | 40.434 | 4 | −151296.41030 | −0.048 | 0.0779 |
| Our DFT code | r2scan+rvv10 | 500 | Rb16Sr16As8N8 | 40.317 | 11 | −151296.47454 | −0.000 | 0.0021 |
| Our DFT code | r2scan+rvv10 | 500 | Rb16Sr16As8N8 | 40.317 | 31 | −151296.48053 | −0.000 | 0.0087 |
| Our DFT code | r2scan+rvv10 | 500 | Sr32Rb32As16N16 | 40.317 | 4 | −302592.23415 | 0.014 | 0.0095 |
| Our DFT code | r2scan+rvv10 | 500 | Sr32Rb32As16N16 | 40.317 | 4 | −302592.15276 | 0.035 | 0.0106 |
| Our DFT code | r2scan+rvv10 | 500 | Rb32Sr32As16N16 | 40.317 | 4 | −302592.18395 | 0.030 | 0.0174 |
| Our DFT code | r2scan+rvv10 | 500 | Rb16Sr16As8N8 | 40.317 | 50 | −151296.46758 | 0.001 | 0.0692 |
| Our DFT code | r2scan+rvv10 | 500 | Rb16Sr16As8N8 | 40.317 | 16 | −151296.46296 |  |  |
| Our DFT code | r2scan+rvv10 | 500 | Rb16Sr16As8N8 | 40.317 | 8 | −151296.43119 | 0.002 | 0.0677 |
| Our DFT code | r2scan+rvv10 | 500 | Sr32Rb32As16N16 | 40.317 | 26 | −302592.30519 | 0.012 | 0.0109 |
| Our DFT code | r2scan+rvv10 | 500 | Rb32Sr32As16N16 | 40.317 | 26 | −302592.25873 | 0.028 | 0.0195 |
| Our DFT code | r2scan+rvv10 | 500 | Sr32Rb32As16N16 | 40.317 | 26 | −302592.22299 | 0.033 | 0.0109 |
| Our DFT code | r2scan+rvv10 | 500 | Rb32Sr32As16N16 | 40.317 | 4 | −302592.68824 | −0.085 | 0.0151 |
| Our DFT code | r2scan+rvv10 | 500 | Rb32Sr32As16N16 | 40.317 | 26 | −302592.76228 | −0.086 | 0.0147 |
| Our DFT code | r2scan+rvv10 | 500 | Rb32Sr32As16N16 | 40.317 | 4 | −302589.39825 | 0.206 | 0.0072 |
| Our DFT code | r2scan+rvv10 | 500 | Rb32Sr32As16N16 | 40.317 | 4 | −302588.84048 | 0.150 | 0.0150 |
| Our DFT code | r2scan+rvv10 | 500 | Rb32Sr32As16N16 | 40.317 | 4 | −302588.60252 | 0.057 | 0.0128 |
| Our DFT code | r2scan+rvv10 | 500 | Rb32Sr32As16N16 | 40.317 | 26 | −302589.45555 | 0.204 | 0.0136 |
| Our DFT code | r2scan+rvv10 | 500 | Rb32Sr32As16N16 | 40.317 | 4 | −302592.68839 | −0.084 | 0.0188 |
| Our DFT code | r2scan+rvv10 | 500 | Rb32Sr32As16N16 | 40.317 | 26 | −302592.76245 | −0.086 | 0.0196 |
